# Phonons of KMnBr3 in DFT: K5Mn5Se3Br9

Calculated with VASP (r²SCAN+rVV10) and phonopy.

## The displacements

| Run | Atom | Displacement (Å) | Energy above the undisplaced cell (meV) | Restoring force over displacement (eV/Å²) | Electronic steps |
| --- | --- | --- | --- | --- | --- |
| 1 | K 1 | 0.0183 0.0080 0.0000 | 0.23 | 1.439 | 25 |
| 2 | K 1 | 0.0000 0.0200 0.0000 | 0.37 | 1.901 | 20 |
| 3 | K 1 | 0.0000 0.0000 0.0200 | 0.46 | 1.581 | 21 |
| 4 | Mn 13 | 0.0183 0.0080 0.0000 | 0.70 | 3.921 | 21 |
| 5 | Mn 13 | 0.0000 0.0200 0.0000 | 0.85 | 3.838 | 21 |
| 6 | Mn 13 | 0.0000 0.0000 0.0200 | 1.13 | 5.478 | 25 |
| 7 | Br 25 | 0.0183 0.0080 0.0000 | 0.61 | 2.604 | 25 |
| 8 | Br 25 | 0.0000 0.0200 0.0000 | 0.47 | 2.262 | 25 |
| 9 | Br 25 | 0.0000 0.0000 0.0200 | 1.10 | 4.414 | 25 |
| 10 | Br 37 | 0.0183 0.0080 0.0000 | 1.25 | 3.564 | 25 |
| 11 | Br 37 | 0.0000 0.0200 0.0000 | 1.12 | 3.599 | 25 |
| 12 | Br 37 | 0.0000 0.0000 0.0200 | 0.59 | 2.585 | 25 |
| 13 | Br 49 | 0.0183 0.0080 0.0000 | 0.92 | 3.519 | 25 |
| 14 | Br 49 | 0.0000 0.0200 0.0000 | 1.07 | 3.045 | 25 |
| 15 | Br 49 | 0.0000 0.0000 0.0200 | 1.12 | 4.327 | 25 |
| 16 | K 1 | −0.0183 −0.0080 0.0000 | 0.44 | 1.514 | 25 |
| 17 | K 1 | 0.0000 −0.0200 0.0000 | 0.49 | 1.922 | 25 |
| 18 | K 1 | 0.0000 0.0000 −0.0200 | 0.28 | 1.660 | 25 |
| 19 | Mn 13 | −0.0183 −0.0080 0.0000 | 0.91 | 3.668 | 25 |
| 20 | Mn 13 | 0.0000 −0.0200 0.0000 | 0.74 | 3.866 | 25 |
| 21 | Mn 13 | 0.0000 0.0000 −0.0200 | 1.14 | 5.454 | 25 |
| 22 | Br 25 | −0.0183 −0.0080 0.0000 | 0.53 | 2.588 | 21 |
| 23 | Br 25 | 0.0000 −0.0200 0.0000 | 0.52 | 2.255 | 25 |
| 24 | Br 25 | 0.0000 0.0000 −0.0200 | 0.83 | 4.804 | 25 |
| 25 | Br 37 | −0.0183 −0.0080 0.0000 | 0.28 | 3.682 | 25 |
| 26 | Br 37 | 0.0000 −0.0200 0.0000 | 0.39 | 3.613 | 25 |
| 27 | Br 37 | 0.0000 0.0000 −0.0200 | 0.51 | 2.523 | 25 |
| 28 | Br 49 | −0.0183 −0.0080 0.0000 | 0.60 | 3.711 | 25 |
| 29 | Br 49 | 0.0000 −0.0200 0.0000 | 0.23 | 3.058 | 25 |
| 30 | Br 49 | 0.0000 0.0000 −0.0200 | 0.65 | 4.113 | 25 |

## The run that the report quotes

```
DAV:  19    -0.853697767322E+03   -0.91549E-04   -0.20383E-05  1792   0.324E-02    0.118E-02
DAV:  20    -0.853697786972E+03   -0.19650E-04   -0.29401E-05  2016   0.241E-02    0.410E-03
DAV:  21    -0.853697783536E+03    0.34364E-05   -0.27844E-06  1256   0.137E-02    0.347E-03
DAV:  22    -0.853697789874E+03   -0.63379E-05   -0.93172E-07  1208   0.149E-02    0.154E-03
DAV:  23    -0.853697796836E+03   -0.69628E-05   -0.21069E-06  1248   0.922E-03    0.127E-03
DAV:  24    -0.853697801353E+03   -0.45165E-05   -0.12000E-06  1208   0.113E-02    0.103E-03
DAV:  25    -0.853697802007E+03   -0.65417E-06   -0.88282E-07  1184   0.849E-03
   1 F= -.85369780E+03 E0= -.85369780E+03  d E =-.234935E-61  mag=    60.0000
```

```
  FREE ENERGIE OF THE ION-ELECTRON SYSTEM (eV)
  ---------------------------------------------------
  free  energy   TOTEN  =      -853.69780201 eV

  energy  without entropy=     -853.69780201  energy(sigma->0) =     -853.69780201
 POSITION                                       TOTAL-FORCE (eV/Angst)
 -----------------------------------------------------------------------------------
      0.60551      3.02689     10.11986         0.003944      0.003724     -0.004380
      0.60551     11.09859     10.11986         0.006644      0.006514     -0.005894
      0.60551      7.06274     10.11986         0.007128      0.000582     -0.005694
      8.61051     13.11652      4.87030        -0.007238     -0.003440      0.005749
      8.61051      9.08067      4.87030        -0.004353     -0.003136      0.003650
      8.61051      5.04482      4.87030        -0.004067     -0.004220      0.003836
      5.21352      3.02689     12.36538         0.001532      0.006960      0.008070
      5.21352     11.09859     12.36538         0.001729      0.000335      0.008073
      5.21352      7.06274     12.36538         0.004070      0.003428      0.005232
      4.00250     13.11652      2.62478        -0.003447     -0.003552     -0.000680
      4.00250      9.08067      2.62478        -0.003699     -0.003242     -0.003546
      4.00250      5.04481      2.62478        -0.003792     -0.003946     -0.003617
      6.12521     13.11652      8.34721        -0.015084     -0.003025     -0.108398
      6.12521      9.08067      8.32721         0.014715     -0.002462     -0.004732
      6.12521      5.04481      8.32721         0.010037     -0.001339     -0.004460
      3.09081      3.02689      6.66295        -0.002616     -0.006235     -0.009184
      3.09081     11.09859      6.66295         0.000220      0.010023     -0.010701
      3.09081      7.06274      6.66295        -0.008969      0.002731     -0.003425
      1.51720      1.00896     14.15802         0.009086     -0.001861      0.002114
      1.51720      9.08067     14.15802         0.005077     -0.000666      0.001925
      1.51720      5.04482     14.15802         0.007647     -0.003488      0.002044
      7.69882     15.13445      0.83213        -0.010120      0.003663      0.004883
      7.69882     11.09859      0.83213        -0.008240      0.002171      0.004031
      7.69882      7.06274      0.83213        -0.004718      0.000245      0.002924
      7.22613     13.11652     10.64529         0.023700      0.001224      0.054955
      7.22613      9.08067     10.64529        -0.002120      0.002657     -0.001852
      7.22613      5.04481     10.64529        -0.002136      0.000154     -0.001863
      1.98990      3.02689      4.34487        -0.000003      0.000201      0.002915
      1.98990     11.09859      4.34487         0.000268     -0.002712      0.002858
      1.98990      7.06274      4.34487         0.002234     -0.001500      0.003824
      2.61811     13.11652     11.83995        -0.000788      0.001288      0.004534
      2.61811      9.08067     11.83995        -0.002575      0.001492      0.004794
      2.61811      5.04482     11.83995        -0.002008      0.001418      0.005300
      6.59791      3.02689      3.15021         0.002884     -0.000995     -0.007941
      6.59791     11.09859      3.15021         0.003013     -0.001846     -0.007959
      6.59791      7.06274      3.15021         0.002215     -0.001299     -0.006409
      7.65429     15.13444      7.38354        -0.023947     -0.022922      0.004773
      7.65429     11.09859      7.38354        -0.023584     -0.013620      0.004709
      7.65429      7.06274      7.38354        -0.016130     -0.018378     -0.003365
      1.56173      1.00896      7.60662         0.014623      0.018665      0.006490
      1.56173      9.08067      7.60662         0.016122      0.018633      0.005921
      1.56173      5.04481      7.60662         0.016603      0.017655      0.005310
      3.04628      3.02689      0.11154        -0.015470     -0.018177      0.003496
      3.04628     11.09859      0.11154        -0.015662     -0.018644      0.003322
      3.04628      7.06274      0.11154        -0.015761     -0.018210      0.003612
      6.16974     13.11652     14.87862         0.014953      0.018150     -0.006362
      6.16974      9.08067     14.87862         0.015266      0.018427     -0.005047
      6.16974      5.04481     14.87862         0.015108      0.018484     -0.005138
      4.81982     13.11652      5.94940         0.005449     -0.020993      0.011551
      4.81982      9.08067      5.94940         0.000887     -0.022401     -0.013698
      4.81982      5.04481      5.94940         0.000882     -0.020007     -0.013616
      4.39620      3.02689      9.04076        -0.004051      0.023675      0.024550
      4.39620     11.09859      9.04076        -0.004159      0.018420      0.024533
      4.39620      7.06274      9.04076        -0.001127      0.021323      0.016250
      0.21181      1.00896      1.54568         0.001473     -0.021377      0.012833
      0.21181      9.08067      1.54568         0.001356     -0.021250      0.012596
      0.21181      5.04481      1.54568         0.001298     -0.020734      0.012880
      9.00421     15.13445     13.44448        -0.001735      0.020692     -0.016063
      9.00421     11.09859     13.44448        -0.001665      0.021660     -0.015917
      9.00421      7.06274     13.44448        -0.000894      0.021084     -0.014599
 -----------------------------------------------------------------------------------
    total drift:                               -0.003025     -0.000337      0.001882
```

## Frequencies at the wave vectors that the supercell holds, in THz

(0.333, −0.333, 0.000): 1.37 1.42 1.59 1.65 1.76 1.78 1.79 1.85 1.95 1.96 2.12 2.20 2.20 2.22 2.31 2.37 2.39 2.43 2.56 2.63 2.65 2.69 2.75 2.78 2.91 2.93 3.02 3.03 3.14 3.22 3.23 3.25 3.34 3.38 3.47 3.50 3.51 3.51 3.52 3.66 3.79 3.80 3.86 3.87 3.93 4.02 4.14 4.14 4.31 4.35 4.37 4.40 4.89 4.98 5.19 5.24 5.90 5.94 6.19 6.21

Further known sources of error: the phonons' missing dipole–dipole term; the mesh of k-points or wave vectors.
